# Powder patterns and thermal motion: Ce2Zn3Te4F6, polymorph S8

DFT here is VASP in r²SCAN+rVV10.

The nominal charges in Ce2Zn3Te4F6 are Ce +4, Zn +2, Te -2 and F -1.

Conventional cell of polymorph S8 at 300 K, from DFT's static cell and the learned potential's expansion by zero-point and thermal motion together
| Space group | a (Å) | b | c | α (°) | β | γ |
| --- | --- | --- | --- | --- | --- | --- |
| P1 | 7.312 | 13.329 | 14.774 | 114.5 | 90.4 | 90.2 |

Its highest X-ray peaks from 2θ = 3.1° to 70°, simulated for a wavelength of 1.5406 Å and lines 0.12° wide, each given by the reflection that adds the most at its top, and how far the learned potential's own cell would shift that
| h k l | d (Å) | 2θ (°) | Peak's height (highest = 100) | Shift in 2θ (°) |
| --- | --- | --- | --- | --- |
| 0 3 0 | 4.043 | 21.97 | 100 | 0.03 |
| 2 0 0 | 3.656 | 24.33 | 68 | 0.07 |
| 1 1 −4 | 3.279 | 27.18 | 30 | −0.02 |
| 1 −2 4 | 3.258 | 27.35 | 33 | −0.04 |
| 2 −3 0 | 2.723 | 32.87 | 33 | 0.05 |
| 0 2 −7 | 2.098 | 43.07 | 18 | −0.10 |

Mean square displacements in S8 at 300 K, in the learned potential (Å²)
| F | Zn | Te | Ce |
| --- | --- | --- | --- |
| 0.0127 | 0.0170 | 0.0140 | 0.0091 |

Limits and warnings
Texture, absorption, anomalous scattering and diffuse scattering are left out.
The neutron pattern is the nuclei's alone, with no magnetic lines.
For Zn in S8 47% of the rms force isn't harmonic at 600 K, so that element's motion is rough from there.
No separate long-range electric term is added to the phonons, so the splitting of longitudinal from transverse optical modes is missing at Γ and rough near it.


DFT did not finish relaxing S8, so its peaks' angles, and their shifts in the learned potential's cell, are for a cell that isn't
  at DFT's minimum.

The expansion behind the warm cell proved to hang on the size of the strains used to find it, so that cell and its lines' angles
  are rough.